# A shear to the peak of the stress for F1-1: BaZn3Au5

Its self-consistent runs, the preliminary ones and those for corrections included. Energies and band edges depend on the cutoff and k-points, and different programs and functionals share no zero
| Program | Functional | Cutoff (eV) | Cell | Å³/atom | k-points | Energy (eV) | Pressure (GPa) | Largest force (eV/Å) |
| --- | --- | --- | --- | --- | --- | --- | --- | --- |
| Our DFT code | r2scan+rvv10 | 500 | Ba2Au10Zn6 | 19.574 | 42 | −163484.11951 | 0.002 | 0.0014 |
| Our DFT code | r2scan+rvv10 | 500 | Ba2Au10Zn6 | 19.574 | 76 | −163484.08409 | 0.009 | 0.0154 |
| Our DFT code | r2scan+rvv10 | 500 | Ba2Au10Zn6 | 19.574 | 100 | −163484.09409 | −0.102 | 0.0010 |
| Our DFT code | r2scan+rvv10 | 500 | Ba2Au10Zn6 | 19.769 | 100 | −163484.07487 | −1.104 | 0.0008 |
| Our DFT code | r2scan+rvv10 | 500 | Ba2Au10Zn6 | 19.769 | 100 | −163484.07972 | −0.914 | 0.0008 |
| Our DFT code | r2scan+rvv10 | 500 | Ba2Au10Zn6 | 19.769 | 100 | −163484.07862 | −0.909 | 0.0006 |
| Our DFT code | r2scan+rvv10 | 500 | Ba2Au10Zn6 | 19.574 | 100 | −163484.09126 | −0.091 | 0.0011 |
| Our DFT code | r2scan+rvv10 | 500 | Ba2Au10Zn6 | 19.574 | 100 | −163484.09095 | −0.085 | 0.0011 |
| Our DFT code | r2scan+rvv10 | 500 | Ba2Au10Zn6 | 19.549 | 100 | −163484.09445 | 0.007 | 0.0018 |
| Our DFT code | r2scan+rvv10 | 500 | Ba2Au10Zn6 | 19.551 | 100 | −163484.09445 | −0.001 | 0.0016 |
| Our DFT code | r2scan+rvv10 | 500 | Ba2Au10Zn6 | 19.482 | 100 | −163484.02982 | 0.392 | 0.0016 |
| Our DFT code | r2scan+rvv10 | 500 | Ba2Au10Zn6 | 19.577 | 100 | −163484.03204 | 0.003 | 0.0018 |
| Our DFT code | r2scan+rvv10 | 500 | Ba2Au10Zn6 | 19.576 | 100 | −163484.03216 | 0.004 | 0.0019 |
| Our DFT code | r2scan+rvv10 | 500 | Ba2Au10Zn6 | 19.609 | 100 | −163483.84948 | 0.204 | 0.0011 |
| Our DFT code | r2scan+rvv10 | 500 | Ba2Au10Zn6 | 19.663 | 100 | −163483.85033 | 0.067 | 0.0023 |
| Our DFT code | r2scan+rvv10 | 500 | Ba2Au10Zn6 | 19.678 | 100 | −163483.85066 | −0.005 | 0.0023 |
| Our DFT code | r2scan+rvv10 | 500 | Ba2Au10Zn6 | 19.780 | 100 | −163483.61654 | 0.248 | 0.0015 |
| Our DFT code | r2scan+rvv10 | 500 | Ba2Au10Zn6 | 19.836 | 100 | −163483.62956 | 0.087 | 0.0011 |
| Our DFT code | r2scan+rvv10 | 500 | Ba2Au10Zn6 | 19.911 | 100 | −163483.64022 | −0.064 | 0.0019 |
| Our DFT code | r2scan+rvv10 | 500 | Ba2Au10Zn6 | 19.879 | 100 | −163483.64383 | −0.031 | 0.0014 |
| Our DFT code | r2scan+rvv10 | 500 | Ba2Au10Zn6 | 19.877 | 100 | −163483.64411 | −0.011 | 0.0014 |
| Our DFT code | r2scan+rvv10 | 500 | Ba2Au10Zn6 | 19.875 | 100 | −163483.64415 | −0.005 | 0.0002 |
| Our DFT code | r2scan+rvv10 | 500 | Ba2Au10Zn6 | 19.627 | 100 | −163483.95237 | −0.031 | 0.0014 |
| Our DFT code | r2scan+rvv10 | 500 | Ba2Au10Zn6 | 19.620 | 100 | −163483.95249 | −0.005 | 0.0022 |
| Our DFT code | r2scan+rvv10 | 500 | Ba2Au10Zn6 | 19.729 | 100 | −163483.73533 | 0.105 | 0.0015 |
| Our DFT code | r2scan+rvv10 | 500 | Ba2Au10Zn6 | 19.756 | 100 | −163483.73605 | 0.010 | 0.0017 |
| Our DFT code | r2scan+rvv10 | 500 | Ba2Au10Zn6 | 19.763 | 100 | −163483.73630 | −0.032 | 0.0020 |
| Our DFT code | r2scan+rvv10 | 500 | Ba2Au10Zn6 | 19.760 | 100 | −163483.73629 | −0.035 | 0.0006 |
| Our DFT code | r2scan+rvv10 | 500 | Ba2Au10Zn6 | 19.755 | 100 | −163483.73646 | −0.025 | 0.0021 |
| Our DFT code | r2scan+rvv10 | 500 | Ba2Au10Zn6 | 19.748 | 100 | −163483.73646 | −0.005 | 0.0008 |
| Our DFT code | r2scan+rvv10 | 500 | Ba2Au10Zn6 | 19.783 | 100 | −163483.68374 | 0.085 | 0.0018 |
| Our DFT code | r2scan+rvv10 | 500 | Ba2Au10Zn6 | 19.797 | 100 | −163483.68589 | 0.035 | 0.0019 |
| Our DFT code | r2scan+rvv10 | 500 | Ba2Au10Zn6 | 19.807 | 100 | −163483.68664 | 0.009 | 0.0007 |
